# Phonons of K3LuBr6 in DFT: KLuBr4

Calculated with VASP (r²SCAN+rVV10) and phonopy.

## The displacements

| Run | Atom | Displacement (Å) | Energy above the undisplaced cell (meV) | Restoring force over displacement (eV/Å²) | Electronic steps |
| --- | --- | --- | --- | --- | --- |
| 1 | K 1 | 0.0000 0.0200 0.0000 | 0.45 | 2.094 | 15 |
| 2 | K 1 | −0.0065 0.0000 0.0189 | 0.20 | 1.028 | 13 |
| 3 | K 1 | 0.0200 0.0000 −0.0000 | 0.32 | 1.813 | 15 |
| 4 | K 5 | 0.0000 0.0200 0.0000 | 0.16 | 0.754 | 16 |
| 5 | K 5 | −0.0065 0.0000 0.0189 | 0.35 | 1.687 | 16 |
| 6 | K 5 | 0.0200 0.0000 −0.0000 | 0.21 | 0.900 | 15 |
| 7 | K 9 | 0.0000 0.0200 0.0000 | 0.35 | 1.790 | 15 |
| 8 | K 9 | −0.0065 0.0000 0.0189 | 0.24 | 1.150 | 13 |
| 9 | K 9 | 0.0200 0.0000 −0.0000 | 0.37 | 1.902 | 13 |
| 10 | Br 13 | 0.0000 0.0200 0.0000 | 0.31 | 1.364 | 14 |
| 11 | Br 13 | −0.0065 0.0000 0.0189 | 0.90 | 5.187 | 14 |
| 12 | Br 13 | 0.0200 0.0000 −0.0000 | 1.28 | 5.806 | 14 |
| 13 | Br 17 | 0.0000 0.0200 0.0000 | 0.68 | 3.574 | 15 |
| 14 | Br 17 | −0.0065 0.0000 0.0189 | 0.41 | 1.904 | 14 |
| 15 | Br 17 | 0.0200 0.0000 −0.0000 | 0.70 | 3.764 | 14 |
| 16 | Br 21 | 0.0000 0.0200 0.0000 | 0.62 | 3.567 | 16 |
| 17 | Br 21 | −0.0065 0.0000 0.0189 | 0.31 | 1.823 | 14 |
| 18 | Br 21 | 0.0200 0.0000 −0.0000 | 0.57 | 2.979 | 14 |
| 19 | Br 25 | 0.0000 0.0200 0.0000 | 0.60 | 2.591 | 13 |
| 20 | Br 25 | −0.0065 0.0000 0.0189 | 1.16 | 5.332 | 15 |
| 21 | Br 25 | 0.0200 0.0000 −0.0000 | 0.48 | 2.551 | 16 |
| 22 | Br 29 | 0.0000 0.0200 0.0000 | 0.66 | 3.335 | 14 |
| 23 | Br 29 | −0.0065 0.0000 0.0189 | 0.64 | 2.850 | 13 |
| 24 | Br 29 | 0.0200 0.0000 −0.0000 | 0.71 | 3.171 | 14 |
| 25 | Br 33 | 0.0000 0.0200 0.0000 | 0.62 | 3.803 | 14 |
| 26 | Br 33 | −0.0065 0.0000 0.0189 | 0.46 | 2.216 | 17 |
| 27 | Br 33 | 0.0200 0.0000 −0.0000 | 0.39 | 1.633 | 14 |
| 28 | Lu 37 | 0.0000 0.0200 0.0000 | 1.80 | 8.504 | 15 |
| 29 | Lu 37 | −0.0065 0.0000 0.0189 | 1.70 | 8.776 | 14 |
| 30 | Lu 37 | 0.0200 0.0000 −0.0000 | 1.98 | 9.711 | 15 |
| 31 | Lu 39 | 0.0000 0.0200 0.0000 | 1.48 | 7.373 | 18 |
| 32 | Lu 39 | −0.0065 0.0000 0.0189 | 2.12 | 10.707 | 13 |
| 33 | Lu 39 | 0.0200 0.0000 −0.0000 | 2.11 | 10.445 | 13 |
| 34 | K 1 | 0.0000 −0.0200 0.0000 | 0.39 | 2.099 | 16 |
| 35 | K 1 | 0.0065 0.0000 −0.0189 | 0.21 | 1.031 | 15 |
| 36 | K 1 | −0.0200 0.0000 0.0000 | 0.40 | 1.812 | 15 |
| 37 | K 5 | 0.0000 −0.0200 0.0000 | 0.14 | 0.714 | 14 |
| 38 | K 5 | 0.0065 0.0000 −0.0189 | 0.32 | 1.660 | 16 |
| 39 | K 5 | −0.0200 0.0000 0.0000 | 0.15 | 0.910 | 15 |
| 40 | K 9 | 0.0000 −0.0200 0.0000 | 0.36 | 1.827 | 16 |
| 41 | K 9 | 0.0065 0.0000 −0.0189 | 0.23 | 1.157 | 14 |
| 42 | K 9 | −0.0200 0.0000 0.0000 | 0.38 | 1.830 | 14 |
| 43 | Br 13 | 0.0000 −0.0200 0.0000 | 0.24 | 1.384 | 14 |
| 44 | Br 13 | 0.0065 0.0000 −0.0189 | 1.22 | 5.400 | 14 |
| 45 | Br 13 | −0.0200 0.0000 0.0000 | 1.00 | 5.599 | 17 |
| 46 | Br 17 | 0.0000 −0.0200 0.0000 | 0.77 | 3.637 | 14 |
| 47 | Br 17 | 0.0065 0.0000 −0.0189 | 0.36 | 1.904 | 14 |
| 48 | Br 17 | −0.0200 0.0000 0.0000 | 0.84 | 3.911 | 14 |
| 49 | Br 21 | 0.0000 −0.0200 0.0000 | 0.82 | 3.603 | 15 |
| 50 | Br 21 | 0.0065 0.0000 −0.0189 | 0.42 | 1.817 | 14 |
| 51 | Br 21 | −0.0200 0.0000 0.0000 | 0.63 | 2.999 | 13 |
| 52 | Br 25 | 0.0000 −0.0200 0.0000 | 0.44 | 2.606 | 14 |
| 53 | Br 25 | 0.0065 0.0000 −0.0189 | 0.93 | 5.057 | 14 |
| 54 | Br 25 | −0.0200 0.0000 0.0000 | 0.53 | 2.518 | 14 |
| 55 | Br 29 | 0.0000 −0.0200 0.0000 | 0.66 | 3.303 | 17 |
| 56 | Br 29 | 0.0065 0.0000 −0.0189 | 0.51 | 2.825 | 12 |
| 57 | Br 29 | −0.0200 0.0000 0.0000 | 0.56 | 3.179 | 17 |
| 58 | Br 33 | 0.0000 −0.0200 0.0000 | 0.96 | 4.023 | 12 |
| 59 | Br 33 | 0.0065 0.0000 −0.0189 | 0.41 | 2.180 | 17 |
| 60 | Br 33 | −0.0200 0.0000 0.0000 | 0.26 | 1.648 | 14 |
| 61 | Lu 37 | 0.0000 −0.0200 0.0000 | 1.80 | 8.503 | 15 |
| 62 | Lu 37 | 0.0065 0.0000 −0.0189 | 1.70 | 8.776 | 15 |
| 63 | Lu 37 | −0.0200 0.0000 0.0000 | 1.99 | 9.709 | 13 |
| 64 | Lu 39 | 0.0000 −0.0200 0.0000 | 1.48 | 7.371 | 14 |
| 65 | Lu 39 | 0.0065 0.0000 −0.0189 | 2.12 | 10.711 | 14 |
| 66 | Lu 39 | −0.0200 0.0000 0.0000 | 2.10 | 10.443 | 17 |

## The run that the report quotes

```
DAV:   7    -0.642766805997E+03   -0.36215E-03   -0.72882E-04  5128   0.108E-01    0.323E-02
DAV:   8    -0.642766829871E+03   -0.23873E-04   -0.17213E-04  6168   0.581E-02    0.160E-02
DAV:   9    -0.642766853220E+03   -0.23350E-04   -0.40482E-05  5152   0.327E-02    0.710E-03
DAV:  10    -0.642766866622E+03   -0.13402E-04   -0.31059E-05  3392   0.161E-02    0.705E-03
DAV:  11    -0.642766870411E+03   -0.37893E-05   -0.15963E-06  2592   0.111E-02    0.469E-03
DAV:  12    -0.642766881487E+03   -0.11076E-04   -0.12864E-06  2840   0.177E-02    0.126E-03
DAV:  13    -0.642766882525E+03   -0.10384E-05   -0.12407E-06  2600   0.766E-03
   1 F= -.64276688E+03 E0= -.64276688E+03  d E =-.765834E-47
```

```
  FREE ENERGIE OF THE ION-ELECTRON SYSTEM (eV)
  ---------------------------------------------------
  free  energy   TOTEN  =      -642.76688253 eV

  energy  without entropy=     -642.76688253  energy(sigma->0) =     -642.76688253
 POSITION                                       TOTAL-FORCE (eV/Angst)
 -----------------------------------------------------------------------------------
      1.47269      4.58143      2.84442         0.005488     -0.000001      0.003188
      7.94192      3.47082      9.30568         0.000683      0.002779      0.001850
     10.01293      0.55531      3.22921         0.002816     -0.000827     -0.002476
     -0.59832      7.49694      8.92088         0.007576      0.002101     -0.001253
      4.91346      0.53186      1.81606        -0.007560     -0.000340     -0.002915
      4.50115      7.52039     10.33403        -0.004975      0.000484     -0.000343
      6.57215      4.55799      4.25757        -0.003212     -0.004219     -0.002295
      2.84245      3.49427      7.89252        -0.005779     -0.003285     -0.004706
      0.87633      0.62415      4.69880         0.011431     -0.002370      0.006042
      8.53827      7.42810      7.45129         0.010168     -0.002641      0.005783
     10.60928      4.65028      1.37483         0.000499      0.000147      0.000081
     -1.19467      3.40197     10.77526         0.002079     -0.000112      0.000352
      4.59138      4.04188      1.58109         0.004796     -0.002005     -0.001410
      4.82322      4.01038     10.56900         0.002320      0.001366     -0.002384
      6.89423      0.01575      4.49254         0.063646      0.000275     -0.040010
      2.52038      8.03650      7.65755         0.061439      0.003594     -0.035065
      0.02490      5.77034      6.00685        -0.009171     -0.006951     -0.000385
      9.38970      2.28191      6.14324        -0.002449      0.000159     -0.000708
     11.46071      1.74421      0.06678         0.001925     -0.003137     -0.001102
     -2.04610      6.30804     12.08332        -0.005208      0.004330     -0.000834
      1.68791      1.70585      1.34469        -0.005250     -0.000775     -0.002874
      7.72670      6.34640     10.80541         0.001931     -0.000402     -0.001552
      9.79770      5.73198      4.72894        -0.001641      0.002832     -0.000476
     -0.38310      2.32027      7.42115        -0.008494      0.002899     -0.001602
     -1.25457      2.91893      3.68648        -0.004192     -0.000693      0.001609
     10.66918      5.13332      8.46361        -0.001683      0.001023     -0.002379
     12.74018      6.94506      2.38715        -0.000681     -0.000654     -0.003512
     -3.32558      1.10719      9.76294        -0.003283      0.000889      0.000749
      3.44589      6.67453      4.09677         0.024979      0.022311      0.025739
      5.96871      1.37772      8.05332         0.023908      0.014484      0.023560
      8.03972      2.64840      1.97686         0.000949      0.001873      0.002153
      1.37489      5.40385     10.17323         0.002128     -0.006617      0.005215
      3.78671      2.36354      4.92406         0.015495     -0.011143      0.007493
      5.62790      5.68871      7.22603         0.017131     -0.014564      0.006132
      7.69890      6.38966      1.14957         0.002341      0.003898      0.002485
      1.71570      1.66259     11.00052         0.000536      0.000462      0.003790
      0.00000      0.00000      0.00000         0.005417      0.000019      0.003769
     -2.07101      4.02613      6.07646         0.014529      0.001197      0.003056
      4.72730      0.00000      6.07504        -0.208891     -0.004696      0.009832
      6.77831      4.02613     -0.00142        -0.011741     -0.001690     -0.004595
 -----------------------------------------------------------------------------------
    total drift:                               -0.000185      0.000089     -0.000021
```

## Frequencies at the wave vectors that the supercell holds, in THz

Further known sources of error: the phonons' missing dipole–dipole term.
